# A search for the easiest sulfiding for S2: MnSnOF6

Its self-consistent runs, the preliminary ones and those for corrections included. Energies and band edges depend on the cutoff and k-points, and different programs and functionals share no zero
| Program | Functional | Cutoff (eV) | Cell | Å³/atom | k-points | Energy (eV) | Pressure (GPa) | Largest force (eV/Å) |
| --- | --- | --- | --- | --- | --- | --- | --- | --- |
| VASP | r2scan+rvv10 (spin) | 500 | O8 | 12.975 | 12 | −45.84282 |  | 0.6843 |
| VASP | r2scan+rvv10 (spin) | 600 | O8 | 16.454 | 12 | −46.56325 | 0.070 | 0.0352 |
| VASP | r2scan+rvv10 (spin) | 600 | O8 | 16.393 | 9 | −46.56359 | 0.007 | 0.0042 |
| VASP | r2scan+rvv10 | 500 | O8 | 16.393 | 9 | −40.87265 |  | 0.2181 |
| VASP | r2scan+rvv10 (spin) | 500 | O8 | 16.393 | 9 | −46.54343 |  | 0.1065 |
| VASP | r2scan+rvv10 (spin) | 500 | O8 | 16.393 | 9 | −46.54144 |  | 0.0978 |
| VASP | r2scan+rvv10 (spin) | 500 | O16 | 16.393 | 9 | −93.06972 |  | 0.0945 |
| VASP | r2scan+rvv10 (spin) | 500 | O16 | 16.393 | 10 | −93.08538 |  | 0.0902 |
| VASP | r2scan+rvv10 (spin) | 600 | O8 | 16.393 | 26 | −46.56325 | −0.108 | 0.0045 |
| VASP | r2scan+rvv10 (spin) | 500 | O8 | 12.975 | 24 | −45.84319 |  | 0.6848 |
| VASP | r2scan+rvv10 (spin) | 500 | O8 | 12.975 | 24 | −46.15198 |  | 0.6853 |
| VASP | r2scan+rvv10 (spin) | 500 | O16 | 12.975 | 22 | −92.15458 |  | 0.7489 |
| VASP | r2scan+rvv10 (spin) | 500 | Mn2F6 | 13.668 | 17 | −71.84267 |  | 0.0373 |
| VASP | r2scan+rvv10 (spin) | 600 | Mn2F6 | 12.474 | 24 | −71.87830 | 0.064 | 0.0153 |
| VASP | r2scan+rvv10 (spin) | 600 | Mn2F6 | 12.378 | 17 | −71.90094 | −0.024 | 0.0120 |
| VASP | r2scan+rvv10 (spin) | 600 | Mn2F6 | 12.378 | 68 | −71.89097 | 0.122 | 0.0817 |
| VASP | r2scan+rvv10 (spin) | 500 | Mn2F6 | 12.378 | 44 | −71.58267 |  | 1.0577 |
| VASP | r2scan+rvv10 (spin) | 500 | Mn2F6 | 12.378 | 44 | −71.88556 |  | 0.0838 |
| VASP | r2scan+rvv10 (spin) | 500 | Mn4F12 | 12.378 | 26 | −143.61749 |  | 0.4294 |
| VASP | r2scan+rvv10 (spin) | 500 | Mn4F12 | 12.378 | 26 | −143.23632 |  | 0.9009 |
| VASP | r2scan+rvv10 (spin) | 500 | Mn4F12 | 12.378 | 25 | −143.51245 |  | 0.4995 |
| VASP | r2scan+rvv10 (spin) | 500 | Mn2F6 | 12.378 | 46 | −71.87710 |  | 0.0594 |
| VASP | r2scan+rvv10 (spin) | 500 | Mn4F12 | 12.378 | 25 | −143.51785 |  | 0.5376 |
| VASP | r2scan+rvv10 (spin) | 500 | Mn2F6 | 12.378 | 46 | −71.87852 |  | 0.0607 |
| VASP | r2scan+rvv10 (spin) | 600 | Mn2F6 | 11.723 | 17 | −71.80480 | −0.010 | 0.0059 |
| VASP | r2scan+rvv10 (spin) | 600 | Mn2F6 | 12.378 | 150 | −71.89232 | 0.125 | 0.0358 |
| VASP | r2scan+rvv10 (spin) | 500 | Sn1F4 | 13.964 | 12 | −48.78320 |  | 0.0915 |
| VASP | r2scan+rvv10 | 600 | Sn1F4 | 12.741 | 12 | −48.84152 | 0.054 | 0.0198 |
| VASP | r2scan+rvv10 | 600 | Sn1F4 | 12.714 | 12 | −48.84157 | 0.004 | 0.0015 |
| VASP | r2scan+rvv10 | 600 | Sn1F4 | 12.714 | 38 | −48.84149 | −0.035 | 0.0012 |
| VASP | r2scan+rvv10 (spin) | 500 | Mn2O4 | 9.216 | 24 | −67.52365 |  | 0.0808 |
| VASP | r2scan+rvv10 (spin) | 600 | Mn2O4 | 9.145 | 24 | −67.55967 | 0.190 | 0.0027 |
| VASP | r2scan+rvv10 (spin) | 600 | Mn2O4 | 9.145 | 84 | −67.56318 | 0.190 | 0.0009 |
| VASP | r2scan+rvv10 | 500 | Mn2O4 | 9.145 | 36 | −64.30268 |  | 0.3755 |
| VASP | r2scan+rvv10 (spin) | 500 | Mn2O4 | 9.145 | 36 | −67.52875 |  | 0.0042 |
| VASP | r2scan+rvv10 (spin) | 500 | Mn2O4 | 9.145 | 36 | −67.63208 |  | 0.0850 |
| VASP | r2scan+rvv10 (spin) | 500 | Mn4O8 | 9.145 | 20 | −135.22481 |  | 0.2876 |
| VASP | r2scan+rvv10 (spin) | 500 | Mn2O4 | 9.145 | 40 | −67.52808 |  | 0.0040 |
| VASP | r2scan+rvv10 (spin) | 500 | Mn4O8 | 9.145 | 30 | −135.19733 |  | 0.1274 |
| VASP | r2scan+rvv10 (spin) | 500 | Mn2O4 | 9.145 | 39 | −67.52843 |  | 0.0042 |
| VASP | r2scan+rvv10 (spin) | 500 | Mn4O8 | 9.145 | 26 | −135.25944 |  | 0.0904 |
| VASP | r2scan+rvv10 (spin) | 500 | Mn4O8 | 9.145 | 36 | −135.24292 |  | 0.0985 |
| VASP | r2scan+rvv10 (spin) | 500 | Mn2O4 | 9.145 | 46 | −67.52791 |  | 0.0040 |
| VASP | r2scan+rvv10 (spin) | 600 | Mn4O8 | 9.107 | 8 | −135.30202 | 0.198 | 0.0148 |
| VASP | r2scan+rvv10 (spin) | 600 | Mn2O4 | 9.145 | 84 | −67.66625 | −1.633 | 0.0807 |
| VASP | r2scan+rvv10 | 600 | S1H2 | 650.000 | 1 | −14.82476 | −0.001 | 0.0001 |
| VASP | r2scan+rvv10 | 600 | S1H2 | 650.000 | 1 | −14.82476 | −0.001 | 0.0002 |
| VASP | r2scan+rvv10 | 600 | O1H2 | 650.000 | 1 | −15.06425 | −0.002 | 0.0013 |
| VASP | r2scan+rvv10 | 600 | O1H2 | 650.000 | 1 | −15.06427 | −0.002 | 0.0012 |
| VASP | r2scan+rvv10 (spin) | 500 | Mn1Sn1F6 | 14.258 | 10 | −79.92128 |  | 0.1148 |
| VASP | r2scan+rvv10 (spin) | 600 | Mn1Sn1F6 | 13.548 | 6 | −79.93021 | 0.226 | 0.0234 |
| VASP | r2scan+rvv10 (spin) | 500 | Mn2Sn2F12 | 13.548 | 20 | −159.84126 |  | 0.0465 |
| VASP | r2scan+rvv10 (spin) | 500 | Mn1Sn1F6 | 13.548 | 14 | −79.95298 |  | 0.0321 |
| VASP | r2scan+rvv10 (spin) | 500 | Mn1Sn1F6 | 13.548 | 10 | −79.94587 |  | 0.0305 |
| VASP | r2scan+rvv10 (spin) | 500 | Mn2Sn2F12 | 13.548 | 5 | −159.91464 |  | 0.0356 |
| VASP | r2scan+rvv10 (spin) | 600 | Mn2Sn2F12 | 13.548 | 18 | −159.86890 | 0.169 | 0.0321 |
| VASP | r2scan+rvv10 (spin) | 500 | Mn1S2O6F2 | 15.790 | 8 | −91.14311 |  | 0.3197 |
| VASP | r2scan+rvv10 (spin) | 600 | Mn1S2O6F2 | 13.573 | 6 | −91.34440 | 0.025 | 0.0106 |
| VASP | r2scan+rvv10 (spin) | 600 | Mn1S2O6F2 | 13.595 | 6 | −91.34581 | −0.042 | 0.0021 |
| VASP | r2scan+rvv10 (spin) | 500 | Mn2S4O12F4 | 13.595 | 20 | −182.58087 |  | 0.0340 |
| VASP | r2scan+rvv10 (spin) | 500 | Mn1S2O6F2 | 13.595 | 14 | −91.28516 |  | 0.0528 |
| VASP | r2scan+rvv10 (spin) | 500 | Mn1S2O6F2 | 13.595 | 8 | −91.29231 |  | 0.0562 |
| VASP | r2scan+rvv10 (spin) | 600 | Mn1S2O6F2 | 13.595 | 30 | −91.34471 | −0.028 | 0.0011 |
| VASP | r2scan+rvv10 (spin) | 500 | Mn1S2O6F2 | 15.790 | 17 | −91.14255 |  | 0.3197 |
| VASP | r2scan+rvv10 (spin) | 500 | Mn2S4O12F4 | 15.790 | 26 | −182.30642 |  | 0.3152 |
| VASP | r2scan+rvv10 (spin) | 500 | Mn1S2O6F2 | 15.790 | 20 | −91.14340 |  | 0.3172 |
| VASP | r2scan+rvv10 (spin) | 500 | S4O8F8 | 16.488 | 6 | −132.81688 |  | 0.1752 |
| VASP | r2scan+rvv10 | 600 | S4O8F8 | 14.039 | 6 | −133.03285 | 0.042 | 0.0166 |
| VASP | r2scan+rvv10 | 600 | S4O8F8 | 14.145 | 6 | −133.03743 | −0.007 | 0.0018 |
| VASP | r2scan+rvv10 | 600 | S4O8F8 | 14.145 | 16 | −133.03747 | −0.070 | 0.0026 |
| VASP | r2scan+rvv10 (spin) | 500 | Mn1S2O7 | 12.986 | 14 | −87.59804 |  | 0.1391 |
| VASP | r2scan+rvv10 (spin) | 600 | Mn1S2O7 | 12.638 | 10 | −87.67224 | 0.049 | 0.0079 |
| VASP | r2scan+rvv10 (spin) | 500 | Mn2S4O14 | 12.638 | 9 | −175.26348 |  | 0.0472 |
| VASP | r2scan+rvv10 (spin) | 500 | Mn1S2O7 | 12.638 | 18 | −87.61881 |  | 0.0344 |
| VASP | r2scan+rvv10 (spin) | 500 | Mn1S2O7 | 12.638 | 14 | −87.61917 |  | 0.0373 |
| VASP | r2scan+rvv10 (spin) | 500 | Mn2S4O14 | 12.638 | 9 | −175.24864 |  | 0.0442 |
| VASP | r2scan+rvv10 (spin) | 500 | Mn1S2O7 | 12.638 | 14 | −87.61851 |  | 0.0366 |
| VASP | r2scan+rvv10 (spin) | 500 | Mn2S4O14 | 12.638 | 8 | −175.26190 |  | 0.0426 |
| VASP | r2scan+rvv10 (spin) | 600 | Mn2S4O14 | 12.638 | 27 | −175.34889 | 0.080 | 0.0100 |
